# A search for the voltage window for F1-1: Hg2Ge3Ru3Pb4F44

Its self-consistent runs, the preliminary ones and those for corrections included. Energies and band edges depend on the cutoff and k-points, and different programs and functionals share no zero
| Program | Functional | Cutoff (eV) | Cell | Å³/atom | k-points | Energy (eV) | Pressure (GPa) | Largest force (eV/Å) |
| --- | --- | --- | --- | --- | --- | --- | --- | --- |
| VASP | r2scan+rvv10 (spin) | 500 | F8Pb2 | 13.350 | 9 | −154.47649 |  | 0.0900 |
| VASP | r2scan+rvv10 | 600 | F8Pb2 | 12.942 | 6 | −154.46395 | −0.072 | 0.0076 |
| VASP | r2scan+rvv10 | 600 | F8Pb2 | 12.942 | 27 | −154.46592 | −0.017 | 0.0076 |
| VASP | r2scan+rvv10 (spin) | 500 | Ge1Hg1F6 | 13.416 | 14 | −97.39725 |  | 0.0577 |
| VASP | r2scan+rvv10 | 600 | Ge1Hg1F6 | 12.885 | 6 | −97.40398 | 0.084 | 0.0040 |
| VASP | r2scan+rvv10 | 600 | Ge1Hg1F6 | 12.885 | 40 | −97.40650 | 0.030 | 0.0044 |
| VASP | r2scan+rvv10 (spin) | 500 | Pb1Ge1F6 | 12.766 | 12 | −107.63016 |  | 0.1399 |
| VASP | r2scan+rvv10 | 600 | Pb1Ge1F6 | 12.295 | 12 | −107.66028 | −0.018 | 0.0141 |
| VASP | r2scan+rvv10 | 600 | Pb1Ge1F6 | 12.295 | 46 | −107.66035 | 0.031 | 0.0150 |
| VASP | r2scan+rvv10 (spin) | 500 | Pb1F4 | 15.492 | 12 | −77.02953 |  | 0.0614 |
| VASP | r2scan+rvv10 | 600 | Pb1F4 | 14.198 | 9 | −77.06772 | −0.017 | 0.0001 |
| VASP | r2scan+rvv10 | 600 | Pb1F4 | 14.158 | 12 | −77.06802 | −0.025 | 0.0005 |
| VASP | r2scan+rvv10 | 600 | Pb1F4 | 14.158 | 40 | −77.06816 | −0.004 | 0.0003 |
| VASP | r2scan+rvv10 (spin) | 500 | Hg4F8 | 13.007 | 12 | −237.03781 |  | 0.0681 |
| VASP | r2scan+rvv10 | 600 | Hg4F8 | 12.721 | 10 | −237.05006 | 0.103 | 0.0064 |
| VASP | r2scan+rvv10 | 600 | Hg4F8 | 12.721 | 36 | −237.05403 | 0.088 | 0.0061 |
| VASP | r2scan+rvv10 (spin) | 500 | Pb4F12 | 14.247 | 9 | −293.42128 |  | 0.0637 |
| VASP | r2scan+rvv10 | 600 | Pb4F12 | 13.663 | 8 | −293.44099 | −0.037 | 0.0071 |
| VASP | r2scan+rvv10 | 600 | Pb4F12 | 13.663 | 30 | −293.44637 | −0.127 | 0.0090 |
| VASP | r2scan+rvv10 (spin) | 500 | Li1Ru1F6 | 12.131 | 14 | −64.62352 |  | 0.1376 |
| VASP | r2scan+rvv10 (spin) | 600 | Li1Ru1F6 | 11.673 | 10 | −64.64892 | 0.036 | 0.0084 |
| VASP | r2scan+rvv10 | 500 | Li1Ru1F6 | 11.673 | 14 | −63.09303 |  | 0.0685 |
| VASP | r2scan+rvv10 (spin) | 500 | Li1Ru1F6 | 11.673 | 14 | −64.64288 |  | 0.0104 |
| VASP | r2scan+rvv10 (spin) | 500 | Li2Ru2F12 | 11.673 | 20 | −129.27388 |  | 0.0329 |
| VASP | r2scan+rvv10 (spin) | 500 | Li2Ru2F12 | 11.673 | 8 | −129.29611 |  | 0.0150 |
| VASP | r2scan+rvv10 (spin) | 600 | Li1Ru1F6 | 11.673 | 40 | −64.64875 | −0.037 | 0.0084 |
| VASP | r2scan+rvv10 (spin) | 500 | Ru2Pb2F14 | 13.456 | 13 | −240.62346 |  | 0.2842 |
| VASP | r2scan+rvv10 (spin) | 600 | Ru2Pb2F14 | 13.193 | 10 | −240.68049 | −0.063 | 0.0098 |
| VASP | r2scan+rvv10 | 500 | Ru2Pb2F14 | 13.193 | 11 | −237.58214 |  | 0.1271 |
| VASP | r2scan+rvv10 (spin) | 500 | Ru2Pb2F14 | 13.193 | 11 | −240.68122 |  | 0.0125 |
| VASP | r2scan+rvv10 (spin) | 500 | Ru2Pb2F14 | 13.193 | 11 | −240.68547 |  | 0.0144 |
| VASP | r2scan+rvv10 (spin) | 500 | Ru4Pb4F28 | 13.193 | 7 | −481.39086 |  | 0.0148 |
| VASP | r2scan+rvv10 (spin) | 500 | Ru2Pb2F14 | 13.193 | 13 | −240.68226 |  | 0.0104 |
| VASP | r2scan+rvv10 (spin) | 600 | Ru2Pb2F14 | 13.193 | 50 | −240.68465 | −0.079 | 0.0079 |
| VASP | r2scan+rvv10 (spin) | 500 | Hg1Pb1F6 | 16.278 | 10 | −136.38472 |  | 0.0394 |
| VASP | r2scan+rvv10 | 600 | Hg1Pb1F6 | 15.270 | 5 | −136.40454 | 0.006 | 0.0038 |
| VASP | r2scan+rvv10 | 600 | Hg1Pb1F6 | 15.270 | 35 | −136.40469 | 0.073 | 0.0042 |
